# Thermal expansion and heat capacity: CeCr2AgO8, polymorph S44

The nominal charges in CeCr2AgO8 are Ce +3, Cr +6, Ag +1 and O -2.

Thermal expansion and heat capacity of polymorph S44, from harmonic phonons in the learned potential
| At 300 K | Value | Error bar | The bar covers |
| --- | --- | --- | --- |
| Volume expansion, first order (10⁻⁶/K) | 70.0 | ±4.2 | supercell, mesh and strain |
| Grüneisen parameter, αBV/Cv | 1.43 | ±0.11 | supercell, mesh and strain |
| Cp (J/(K mol of atoms)) | 19.45 | ±0.13 | supercell, mesh and strain; the expansion's bar |
| Vibrational entropy (J/(K mol of atoms)) | 24.12 | ±0.01 | supercell, mesh and strain |
| Static bulk modulus (GPa) | 46.1 | ±0.8 | supercell, mesh and strain |
| Cp (J/(g K)) | 0.486 | ±0.003 | supercell, mesh and strain; the expansion's bar |
| Debye temperature of the hot limit, from the mean square frequency (K) | 884 | not calculated | nothing |

Linear expansion of S44 at 300 K, to first order (10⁻⁶/K)
| Run | Along a | Along b | Along c | Least principal value | Middle | Greatest |
| --- | --- | --- | --- | --- | --- | --- |
| Main | 45.9 | 5.1 | 20.0 | −16.7 | 16.2 | 70.5 |
| Repeated with other settings | 41.3 | 4.3 | 21.1 | −16.9 | 14.5 | 68.2 |

Against temperature
| T (K) | Volume expansion, first order (10⁻⁶/K) | Volume expansion, quasi-harmonic over volume (10⁻⁶/K) | Cp, first order (J/(g K)) | Bulk modulus, quasi-harmonic over volume (GPa) |
| --- | --- | --- | --- | --- |
| 100 | 53.8 | none | 0.256 | none |
| 200 | 66.1 | none | 0.403 | none |
| 300 | 70.0 | none | 0.486 | none |
| 400 | 71.8 | none | 0.541 | none |

Sources of the error bar on the first-order volume expansion of S44, added in quadrature
| Source | Arithmetic | Change (10⁻⁶/K) |
| --- | --- | --- |
| supercell, mesh and strain | 65.83 − 70.01 | −4.18 |

Limits and warnings
No bar covers anharmonicity beyond the quasi-harmonic level or the functional's error.
For S44 the route over volume gave too little to compare with, so the expansion's bar lacks the two theories' difference, which may be its largest part.
For these phonons DFT's structure of S44 was relaxed afresh in the learned potential, which changed it by −0.9% in volume and up to 0.57 Å in an atom's place. The phonons are those of the result, which can differ from the search's structure too.
The potential has no spins, so magnetic order, its heat capacity and its coupling to the lattice are left out.
For Ag in S44 44% of the rms force isn't harmonic at 300 K, so that element's motion is rough from there.
No separate long-range electric term is added to the phonons, so the splitting of longitudinal from transverse optical modes is missing at Γ and rough near it.
Values above room temperature assume that the phase survives.

Wall time and hardware
The relaxation and the phonons at rest, under strain and at each volume, with their tests, in the learned potential, for S44 (24 atoms in the cell): 131 s on one H100 and 20 CPU cores, both shared with up to five other calculations.
